# A search under pressure: NaLi6Cr8CuO28

DFT here is VASP in r²SCAN+rVV10.

S168 at 5 GPa, as DFT relaxed it:
P1; a 7.444, b 7.633, c 9.022, α 84.4, β 68.6, γ 74.0
Na 0.568 0.175 0.519
Li 0.782 0.793 0.587
Li 0.937 0.334 0.977
Li 0.720 0.705 0.915
Li 0.058 0.670 0.020
Li 0.281 0.300 0.082
Li 0.212 0.201 0.415
Cr 0.505 0.494 0.766
Cr 0.994 0.003 0.742
Cr 0.161 0.522 0.653
Cr 0.334 0.972 0.851
Cr 0.015 0.989 0.255
Cr 0.489 0.514 0.238
Cr 0.667 0.027 0.147
Cr 0.836 0.481 0.345
Cu 0.440 0.828 0.481
O 0.481 0.938 0.662
O 0.595 0.285 0.721
O 0.647 0.502 0.058
O 0.371 0.602 0.637
O 0.440 0.858 0.965
O 0.730 0.691 0.411
O 0.679 0.593 0.740
O 0.914 0.209 0.802
O 0.870 0.989 0.437
O 0.762 0.819 0.087
O 0.059 0.643 0.538
O 0.132 0.884 0.863
O 0.012 0.544 0.839
O 0.818 0.910 0.762
O 0.988 0.462 0.160
O 0.102 0.786 0.188
O 0.161 0.984 0.561
O 0.867 0.113 0.141
O 0.931 0.358 0.463
O 0.242 0.183 0.906
O 0.185 0.091 0.233
O 0.404 0.720 0.308
O 0.343 0.515 0.945
O 0.242 0.314 0.594
O 0.562 0.146 0.034
O 0.633 0.401 0.354
O 0.511 0.041 0.332
O 0.318 0.411 0.265
Na has 6 O at 2.17–2.28 Å; Li has 6 O at 1.97–2.19 Å; Cr has 4 O at 1.58–1.80 Å; Cu has 6 O at 1.97–2.17 Å.

VASP's OSZICAR for S168 at 5 GPa, and the stress from its OUTCAR, to which the script adds a correction for the finite basis (the Pulay stress):
       N       E                     dE             d eps       ncg     rms          rms(c)
DAV:   1    -0.417701975791E+03   -0.41770E+03   -0.88543E+00 14096   0.415E+01    0.146E+01
DAV:   2    -0.433805411960E+03   -0.16103E+02   -0.17370E+01 12416   0.892E+01    0.764E+01
DAV:   3    -0.418301293777E+03    0.15504E+02   -0.18652E+01 14376   0.484E+01    0.133E+01
DAV:   4    -0.416817353311E+03    0.14839E+01   -0.20249E+00 14296   0.302E+01    0.678E+00
DAV:   5    -0.416537017688E+03    0.28034E+00   -0.56199E-01 14536   0.108E+01    0.547E+00
DAV:   6    -0.416382120796E+03    0.15490E+00   -0.20939E-01 14704   0.754E+00    0.455E+00
DAV:   7    -0.416220194936E+03    0.16193E+00   -0.33667E-02 14448   0.342E+00    0.373E+00
DAV:   8    -0.416098419702E+03    0.12178E+00   -0.46996E-02 14512   0.281E+00    0.291E+00
DAV:   9    -0.416050051862E+03    0.48368E-01   -0.47419E-02 15408   0.149E+00    0.239E+00
DAV:  10    -0.416030672191E+03    0.19380E-01   -0.13878E-02 14832   0.116E+00    0.212E+00
DAV:  11    -0.415960136591E+03    0.70536E-01   -0.32195E-02 15080   0.304E+00    0.836E-01
DAV:  12    -0.415953150295E+03    0.69863E-02   -0.50292E-02 15280   0.216E+00    0.450E-01
DAV:  13    -0.415954242471E+03   -0.10922E-02   -0.20011E-02 14640   0.103E+00    0.335E-01
DAV:  14    -0.415953726736E+03    0.51574E-03   -0.14578E-03 14056   0.541E-01    0.193E-01
DAV:  15    -0.415953993049E+03   -0.26631E-03   -0.13442E-03 12496   0.439E-01    0.138E-01
DAV:  16    -0.415953956010E+03    0.37039E-04   -0.34512E-04 13016   0.253E-01    0.764E-02
DAV:  17    -0.415953935909E+03    0.20102E-04   -0.70207E-05  8696   0.137E-01    0.551E-02
DAV:  18    -0.415953940178E+03   -0.42693E-05   -0.28787E-05  5344   0.668E-02
   1 F= -.41595394E+03 E0= -.41595394E+03  d E =-.402365E-56
  in kB      40.94419    40.72689    40.82371     0.00418    -0.00778    -0.00236
  external pressure =       40.83 kB  Pullay stress =        0.00 kB

S201 at 5 GPa, as DFT relaxed it:
P1; a 6.412, b 8.495, c 9.075, α 95.6, β 100.3, γ 106.9
Na 0.352 0.111 0.200
Li 0.200 0.129 0.496
Li 0.791 0.876 0.506
Li 0.153 0.390 0.301
Li 0.706 0.623 0.990
Li 0.297 0.374 0.007
Li 0.845 0.616 0.695
Cr 0.259 0.760 0.495
Cr 0.193 0.003 0.819
Cr 0.802 0.993 0.180
Cr 0.746 0.246 0.516
Cr 0.762 0.258 0.988
Cr 0.694 0.507 0.322
Cr 0.310 0.497 0.679
Cr 0.233 0.733 0.003
Cu 0.656 0.882 0.806
O 0.513 0.867 0.588
O 0.261 0.638 0.352
O 0.151 0.629 0.624
O 0.316 0.110 0.709
O 0.101 0.874 0.456
O 0.306 0.381 0.526
O 0.046 0.116 0.271
O 0.941 0.881 0.733
O 0.703 0.626 0.473
O 0.901 0.129 0.551
O 0.670 0.888 0.288
O 0.845 0.370 0.378
O 0.757 0.370 0.661
O 0.492 0.135 0.444
O 0.014 0.365 0.074
O 0.752 0.128 0.843
O 0.655 0.127 0.114
O 0.816 0.612 0.209
O 0.600 0.370 0.953
O 0.798 0.877 0.023
O 0.561 0.626 0.765
O 0.440 0.395 0.237
O 0.185 0.123 0.964
O 0.397 0.623 0.040
O 0.192 0.389 0.790
O 0.351 0.873 0.882
O 0.220 0.839 0.152
O 0.984 0.624 0.913
Na has 6 O at 2.18–2.29 Å; Li has 6 O at 1.97–2.20 Å; Cr has 4 O at 1.58–1.80 Å; Cu has 6 O at 1.97–2.17 Å.

VASP's OSZICAR for S201 at 5 GPa, and the stress from its OUTCAR, to which the script adds a correction for the finite basis (the Pulay stress):
       N       E                     dE             d eps       ncg     rms          rms(c)
DAV:   1    -0.416342014768E+03   -0.41634E+03   -0.74567E+00 14592   0.270E+01    0.727E+00
DAV:   2    -0.418632018399E+03   -0.22900E+01   -0.38258E+00 14512   0.440E+01    0.222E+01
DAV:   3    -0.416286687146E+03    0.23453E+01   -0.11658E+01 13024   0.327E+01    0.711E+00
DAV:   4    -0.416070331324E+03    0.21636E+00   -0.37938E-01 14576   0.107E+01    0.385E+00
DAV:   5    -0.415986679339E+03    0.83652E-01   -0.15652E-01 14352   0.663E+00    0.203E+00
DAV:   6    -0.415957325982E+03    0.29353E-01   -0.76822E-02 15040   0.455E+00    0.899E-01
DAV:   7    -0.415953674826E+03    0.36512E-02   -0.16176E-02 15496   0.179E+00    0.588E-01
DAV:   8    -0.415953692831E+03   -0.18004E-04   -0.11016E-02 15056   0.137E+00    0.466E-01
DAV:   9    -0.415953048206E+03    0.64462E-03   -0.66973E-03 15064   0.130E+00    0.194E-01
DAV:  10    -0.415953057320E+03   -0.91137E-05   -0.12154E-03 12968   0.541E-01    0.174E-01
DAV:  11    -0.415953004186E+03    0.53134E-04   -0.52662E-04 13728   0.385E-01    0.110E-01
DAV:  12    -0.415952908205E+03    0.95981E-04   -0.32814E-04 13208   0.330E-01    0.350E-02
DAV:  13    -0.415952917471E+03   -0.92661E-05   -0.89611E-05  9480   0.955E-02
   1 F= -.41595292E+03 E0= -.41595292E+03  d E =-.116536E-57
  in kB      40.10139    39.99374    40.23905     0.01857    -0.02940    -0.06447
  external pressure =       40.11 kB  Pullay stress =        0.00 kB

S151 at 5 GPa, as DFT relaxed it:
P1; a 7.064, b 7.643, c 9.391, α 82.8, β 74.7, γ 70.5
Na 0.415 0.713 0.024
Li 0.872 0.016 0.402
Li 0.131 0.474 0.098
Li 0.590 0.283 0.976
Li 0.870 0.517 0.899
Li 0.139 0.980 0.600
Li 0.588 0.786 0.480
Cr 0.771 0.375 0.624
Cr 0.233 0.131 0.869
Cr 0.319 0.565 0.740
Cr 0.689 0.933 0.754
Cr 0.770 0.875 0.129
Cr 0.232 0.622 0.379
Cr 0.316 0.068 0.244
Cr 0.686 0.427 0.257
Cu 0.428 0.206 0.519
O 0.645 0.238 0.343
O 0.349 0.260 0.168
O 0.923 0.201 0.527
O 0.083 0.304 0.969
O 0.511 0.384 0.632
O 0.494 0.109 0.864
O 0.792 0.350 0.792
O 0.221 0.161 0.695
O 0.352 0.517 0.908
O 0.645 0.978 0.586
O 0.905 0.948 0.760
O 0.100 0.560 0.734
O 0.794 0.068 0.055
O 0.219 0.424 0.458
O 0.666 0.737 0.824
O 0.355 0.758 0.667
O 0.918 0.700 0.030
O 0.084 0.798 0.476
O 0.511 0.891 0.138
O 0.493 0.611 0.361
O 0.790 0.850 0.297
O 0.193 0.639 0.217
O 0.352 0.030 0.412
O 0.658 0.453 0.088
O 0.903 0.437 0.264
O 0.100 0.055 0.236
O 0.795 0.567 0.550
O 0.192 0.942 0.935
Na has 6 O at 2.18–2.28 Å; Li has 6 O at 1.98–2.21 Å; Cr has 4 O at 1.58–1.79 Å; Cu has 6 O at 1.96–2.13 Å.

VASP's OSZICAR for S151 at 5 GPa, and the stress from its OUTCAR, to which the script adds a correction for the finite basis (the Pulay stress):
       N       E                     dE             d eps       ncg     rms          rms(c)
DAV:   1    -0.416389811101E+03   -0.41639E+03   -0.71268E+00 14664   0.273E+01    0.625E+00
DAV:   2    -0.417462873468E+03   -0.10731E+01   -0.26898E+00 14648   0.410E+01    0.119E+01
DAV:   3    -0.416016330558E+03    0.14465E+01   -0.97119E-01 13568   0.297E+01    0.323E+00
DAV:   4    -0.416000392306E+03    0.15938E-01   -0.25428E-01 15008   0.469E+00    0.142E+00
DAV:   5    -0.416010157449E+03   -0.97651E-02   -0.47819E-02 14712   0.406E+00    0.139E+00
DAV:   6    -0.416001696176E+03    0.84613E-02   -0.31760E-02 14392   0.355E+00    0.656E-01
DAV:   7    -0.416000702075E+03    0.99410E-03   -0.80702E-03 15000   0.153E+00    0.486E-01
DAV:   8    -0.416000167383E+03    0.53469E-03   -0.26959E-03 14440   0.979E-01    0.272E-01
DAV:   9    -0.415999937427E+03    0.22996E-03   -0.10833E-03 13712   0.655E-01    0.103E-01
DAV:  10    -0.416000000781E+03   -0.63354E-04   -0.41527E-04 14064   0.244E-01    0.489E-02
DAV:  11    -0.416000026942E+03   -0.26161E-04   -0.37149E-05  7408   0.150E-01    0.374E-02
DAV:  12    -0.416000035989E+03   -0.90471E-05   -0.20098E-05  6072   0.130E-01
   1 F= -.41600004E+03 E0= -.41600004E+03  d E =-.143547E-11
  in kB      40.02176    39.94630    40.05378    -0.07094     0.01833    -0.04419
  external pressure =       40.01 kB  Pullay stress =        0.00 kB

CrCuO4 at 5 GPa, as DFT relaxed it:
Cmcm; a 5.395, b 8.318, c 5.754, α 90.0, β 90.0, γ 90.0
Cr 4c 0.500 0.369 0.750
Cu 4b 0.500 0.000 0.000
O 8g 0.260 0.013 0.250
O 8f 0.500 0.740 0.477
Cr has 4 O at 1.59–1.71 Å; Cu has 6 O at 1.94–2.16 Å.

VASP's OSZICAR for CrCuO4 at 5 GPa, and the stress from its OUTCAR, to which the script adds a correction for the finite basis (the Pulay stress):
       N       E                     dE             d eps       ncg     rms          rms(c)
DAV:   1     0.214130517440E+04    0.21413E+04   -0.51193E+04  8392   0.215E+03
DAV:   2     0.226446541586E+03   -0.19149E+04   -0.18180E+04 10404   0.104E+03
DAV:   3    -0.149366298442E+03   -0.37581E+03   -0.34766E+03 13756   0.467E+02
DAV:   4    -0.187157548741E+03   -0.37791E+02   -0.36335E+02 14584   0.178E+02
DAV:   5    -0.188669096128E+03   -0.15115E+01   -0.14752E+01 13520   0.312E+01
DAV:   6    -0.188755989833E+03   -0.86894E-01   -0.85897E-01 14296   0.908E+00    0.582E+01
DAV:   7    -0.116576364633E+03    0.72180E+02   -0.54554E+01 13768   0.159E+02    0.325E+01
DAV:   8    -0.117630400787E+03   -0.10540E+01   -0.11955E+01 14504   0.470E+01    0.293E+01
DAV:   9    -0.118456301972E+03   -0.82590E+00   -0.28868E+00 13872   0.656E+01    0.234E+01
DAV:  10    -0.117927565474E+03    0.52874E+00   -0.17362E+00 14040   0.500E+01    0.105E+01
DAV:  11    -0.117932974756E+03   -0.54093E-02   -0.49125E-01 14240   0.957E+00    0.693E+00
DAV:  12    -0.117737708981E+03    0.19527E+00   -0.21746E-01 13672   0.157E+01    0.229E+00
DAV:  13    -0.117732748855E+03    0.49601E-02   -0.56509E-02 14424   0.210E+00    0.151E+00
DAV:  14    -0.117725752243E+03    0.69966E-02   -0.13101E-02 14376   0.266E+00    0.571E-01
DAV:  15    -0.117726166163E+03   -0.41392E-03   -0.39458E-03 14200   0.134E+00    0.290E-01
DAV:  16    -0.117726238415E+03   -0.72251E-04   -0.63386E-04 14600   0.430E-01    0.115E-01
DAV:  17    -0.117726223585E+03    0.14830E-04   -0.16919E-04 14080   0.292E-01    0.597E-02
DAV:  18    -0.117726231799E+03   -0.82145E-05   -0.11970E-04 13136   0.120E-01    0.200E-02
DAV:  19    -0.117726228585E+03    0.32142E-05   -0.63339E-06  6368   0.566E-02
   1 F= -.11772623E+03 E0= -.11772623E+03  d E =-.772106E-11  mag=     1.9998
  in kB      39.96024    39.40743    38.96434     0.00000     0.00000     0.00000
  external pressure =       39.44 kB  Pullay stress =        0.00 kB

CrO2 at 5 GPa, as DFT relaxed it:
P42/mnm; a 4.360, b 4.360, c 2.898, α 90.0, β 90.0, γ 90.0
Cr 2b 0.000 0.000 0.500
O 4f 0.198 0.198 0.000
Cr has 6 O at 1.86–1.89 Å.

VASP's OSZICAR for CrO2 at 5 GPa, and the stress from its OUTCAR, to which the script adds a correction for the finite basis (the Pulay stress):
       N       E                     dE             d eps       ncg     rms          rms(c)
DAV:   1     0.901908772493E+03    0.90191E+03   -0.32132E+04 21840   0.226E+03
DAV:   2    -0.730618776236E+01   -0.90921E+03   -0.84276E+03 22376   0.107E+03
DAV:   3    -0.107045556817E+03   -0.99739E+02   -0.94484E+02 28304   0.371E+02
DAV:   4    -0.110821804277E+03   -0.37762E+01   -0.36969E+01 27808   0.741E+01
DAV:   5    -0.110908180052E+03   -0.86376E-01   -0.85605E-01 25344   0.106E+01
DAV:   6    -0.110914184863E+03   -0.60048E-02   -0.59895E-02 27568   0.278E+00    0.364E+01
DAV:   7    -0.716538437360E+02    0.39260E+02   -0.22582E+01 24120   0.123E+02    0.197E+01
DAV:   8    -0.704843516810E+02    0.11695E+01   -0.16100E+01 27992   0.105E+02    0.189E+01
DAV:   9    -0.695795802812E+02    0.90477E+00   -0.31662E+00 27032   0.670E+01    0.142E+01
DAV:  10    -0.701212379780E+02   -0.54166E+00   -0.11164E+00 27632   0.384E+01    0.834E+00
DAV:  11    -0.695601560096E+02    0.56108E+00   -0.58350E-01 25032   0.319E+01    0.223E+00
DAV:  12    -0.695406434686E+02    0.19513E-01   -0.17805E-01 27520   0.101E+01    0.579E-01
DAV:  13    -0.695400069977E+02    0.63647E-03   -0.93165E-03 27144   0.160E+00    0.365E-01
DAV:  14    -0.695381474517E+02    0.18595E-02   -0.40395E-03 27240   0.239E+00    0.115E-01
DAV:  15    -0.695381170595E+02    0.30392E-04   -0.56554E-04 27240   0.582E-01    0.349E-02
DAV:  16    -0.695381392337E+02   -0.22174E-04   -0.55282E-05 26688   0.147E-01    0.279E-02
DAV:  17    -0.695381362714E+02    0.29624E-05   -0.11957E-05 18408   0.130E-01    0.122E-02
DAV:  18    -0.695381359808E+02    0.29056E-06   -0.58539E-06 13320   0.453E-02
   1 F= -.69538136E+02 E0= -.69535676E+02  d E =-.492047E-02  mag=     3.9999
  in kB      34.42809    34.42809    30.87971    -0.00000     0.00000     0.00000
  external pressure =       33.25 kB  Pullay stress =        0.00 kB

O at 5 GPa, as DFT relaxed it:
R-3m; a 2.917, b 2.917, c 10.125, α 90.0, β 90.0, γ 120.0
O 6c 0.000 0.000 0.060
O–O contacts of 1.21 Å.

VASP's OSZICAR for O at 5 GPa, and the stress from its OUTCAR, to which the script adds a correction for the finite basis (the Pulay stress):
       N       E                     dE             d eps       ncg     rms          rms(c)
DAV:   1     0.983812184765E+02    0.98381E+02   -0.66450E+03 35269   0.804E+02
DAV:   2    -0.970482779116E+01   -0.10809E+03   -0.92216E+02 41024   0.301E+02
DAV:   3    -0.157357484869E+02   -0.60309E+01   -0.59168E+01 51394   0.721E+01
DAV:   4    -0.158234902219E+02   -0.87742E-01   -0.87664E-01 45810   0.105E+01
DAV:   5    -0.158253992791E+02   -0.19091E-02   -0.19088E-02 49937   0.171E+00
DAV:   6    -0.158254522521E+02   -0.52973E-04   -0.52970E-04 47257   0.283E-01    0.593E+00
DAV:   7    -0.114488072624E+02    0.43766E+01   -0.71956E-01 45331   0.126E+01    0.424E+00
DAV:   8    -0.115430656715E+02   -0.94258E-01   -0.25564E-01 54231   0.529E+00    0.212E+00
DAV:   9    -0.115109497241E+02    0.32116E-01   -0.12015E-01 52193   0.345E+00    0.102E+00
DAV:  10    -0.115324244086E+02   -0.21475E-01   -0.29469E-02 46627   0.204E+00    0.332E-01
DAV:  11    -0.115331672650E+02   -0.74286E-03   -0.23282E-03 49173   0.532E-01    0.127E-01
DAV:  12    -0.115332085392E+02   -0.41274E-04   -0.29889E-04 45966   0.224E-01    0.709E-02
DAV:  13    -0.115333335387E+02   -0.12500E-03   -0.12253E-04 42159   0.114E-01    0.131E-02
DAV:  14    -0.115333359553E+02   -0.24166E-05   -0.69893E-06 52084   0.234E-02    0.738E-03
DAV:  15    -0.115333367169E+02   -0.76151E-06   -0.51388E-06 49178   0.240E-02    0.456E-03
DAV:  16    -0.115333364740E+02    0.24289E-06   -0.52568E-07 37717   0.748E-03
   1 F= -.11533336E+02 E0= -.11533336E+02  d E =-.108941E-16  mag=     2.0000
  in kB      44.87817    44.87817    45.11845     0.00000    -0.00000     0.00000
  external pressure =       44.96 kB  Pullay stress =        0.00 kB

Na2Cr2O7 at 5 GPa, as DFT relaxed it:
P-1; a 6.069, b 6.587, c 6.866, α 89.4, β 70.9, γ 80.6
Na 2i 0.738 0.852 0.799
Na 2i 0.734 0.363 0.554
Cr 2i 0.763 0.343 0.027
Cr 2i 0.217 0.147 0.696
O 2i 0.846 0.695 0.467
O 2i 0.645 0.150 0.000
O 2i 0.265 0.494 0.142
O 2i 0.069 0.252 0.950
O 2i 0.507 0.893 0.331
O 2i 0.885 0.059 0.324
O 2i 0.658 0.446 0.258
Na has 7 O at 2.27–2.47 Å; Cr has 4 O at 1.60–1.76 Å.

VASP's OSZICAR for Na2Cr2O7 at 5 GPa, and the stress from its OUTCAR, to which the script adds a correction for the finite basis (the Pulay stress):
       N       E                     dE             d eps       ncg     rms          rms(c)
DAV:   1    -0.222191102359E+03   -0.22219E+03   -0.18674E+01 14560   0.150E+02    0.315E+01
DAV:   2    -0.239542779441E+03   -0.17352E+02   -0.10910E+02 14760   0.221E+02    0.635E+01
DAV:   3    -0.203953002189E+03    0.35590E+02   -0.41264E+01 13000   0.220E+02    0.925E+00
DAV:   4    -0.203485660499E+03    0.46734E+00   -0.10568E+01 15160   0.227E+01    0.623E+00
DAV:   5    -0.203153321582E+03    0.33234E+00   -0.44389E-01 15104   0.969E+00    0.319E+00
DAV:   6    -0.203079776404E+03    0.73545E-01   -0.65645E-02 15448   0.456E+00    0.201E+00
DAV:   7    -0.203045769641E+03    0.34007E-01   -0.29797E-02 15144   0.380E+00    0.116E+00
DAV:   8    -0.203029643527E+03    0.16126E-01   -0.27008E-02 14528   0.368E+00    0.381E-01
DAV:   9    -0.203030914266E+03   -0.12707E-02   -0.99830E-03 16008   0.123E+00    0.473E-01
DAV:  10    -0.203030246237E+03    0.66803E-03   -0.23890E-03 14888   0.112E+00    0.257E-01
DAV:  11    -0.203029997932E+03    0.24830E-03   -0.85880E-04 15544   0.233E-01    0.698E-02
DAV:  12    -0.203029929324E+03    0.68608E-04   -0.25454E-04 13672   0.332E-01    0.692E-02
DAV:  13    -0.203029952653E+03   -0.23329E-04   -0.31136E-05  9472   0.691E-02    0.578E-02
DAV:  14    -0.203029977632E+03   -0.24979E-04   -0.62254E-05 10288   0.167E-01    0.524E-03
DAV:  15    -0.203029978011E+03   -0.37852E-06   -0.99099E-06  5424   0.389E-02
   1 F= -.20302998E+03 E0= -.20302998E+03  d E =-.138994E-22
  in kB      43.20882    42.88589    43.12860    -0.06061    -0.27124     0.12031
  external pressure =       43.07 kB  Pullay stress =        0.00 kB

Li2CrO4 at 5 GPa, as DFT relaxed it:
Fd-3m (origin choice 1); a 7.970, b 7.970, c 7.970, α 90.0, β 90.0, γ 90.0
Li 16c 0.375 0.125 0.375
Cr 8b 0.000 0.000 0.500
O 32e 0.631 0.131 0.369
Li has 6 O at 2.04 Å; Cr has 4 O at 1.64 Å.

VASP's OSZICAR for Li2CrO4 at 5 GPa, and the stress from its OUTCAR, to which the script adds a correction for the finite basis (the Pulay stress):
       N       E                     dE             d eps       ncg     rms          rms(c)
DAV:   1    -0.127254583299E+03   -0.12725E+03   -0.38425E+00  2128   0.626E+01    0.109E+01
DAV:   2    -0.131060652671E+03   -0.38061E+01   -0.16382E+01  2168   0.115E+02    0.239E+01
DAV:   3    -0.125482488705E+03    0.55782E+01   -0.61756E+00  2272   0.942E+01    0.207E+00
DAV:   4    -0.125501921119E+03   -0.19432E-01   -0.79451E-01  2136   0.538E+00    0.144E+00
DAV:   5    -0.125487922935E+03    0.13998E-01   -0.39722E-02  2336   0.504E+00    0.532E-01
DAV:   6    -0.125492220846E+03   -0.42979E-02   -0.10134E-02  2376   0.222E+00    0.416E-01
DAV:   7    -0.125489733336E+03    0.24875E-02   -0.24803E-03  2336   0.168E+00    0.335E-02
DAV:   8    -0.125489815157E+03   -0.81821E-04   -0.31519E-04  2400   0.193E-01    0.434E-02
DAV:   9    -0.125489775300E+03    0.39857E-04   -0.31477E-06  1088   0.308E-02    0.358E-02
DAV:  10    -0.125489720841E+03    0.54459E-04   -0.32424E-05  1776   0.131E-01    0.912E-03
DAV:  11    -0.125489734979E+03   -0.14138E-04   -0.21045E-06   896   0.349E-02    0.697E-03
DAV:  12    -0.125489739580E+03   -0.46009E-05   -0.17150E-06   880   0.211E-02    0.591E-03
DAV:  13    -0.125489741699E+03   -0.21191E-05   -0.97493E-07   872   0.262E-02
   1 F= -.12548974E+03 E0= -.12548974E+03  d E =-.435390E-59
  in kB      43.16257    43.16257    43.16257    -0.00000    -0.00000    -0.00000
  external pressure =       43.16 kB  Pullay stress =        0.00 kB
